# Charges and bonding: KRb3Ca6Au2F18, polymorph S5

Calculated with VASP (r²SCAN+rVV10, r²SCAN and HSE06).

The nominal charges in KRb3Ca6Au2F18 are K +1, Rb +1, Ca +2, Au +1 and F -1.

Charges and bonding of KRb3Ca6Au2F18 in polymorph S5
Structure: S5 (Pm), 60 atoms
Method: Bader basins of the density in r²SCAN with rVV10, by critic2

Bader charges (e) and basin volumes (Å³), as each element's mean (± is the change with lighter settings and to HSE06, and at least 0.01)
Rb: +0.89 ± 0.01, nominal charge +1, volume 23.6
K: +0.88 ± 0.01, nominal charge +1, volume 17.8
Ca: +1.68 ± 0.02, nominal charge +2, volume 11.6, sites from +1.66 to +1.70
Au: +0.53 ± 0.02, nominal charge +1, volume 28.6, sites from +0.49 to +0.56
F: -0.81 ± 0.01, nominal charge -1, volume 15.0, sites from -0.85 to -0.69
Nominal charges are assumed with the formula, for every polymorph alike, and need not be this structure's oxidation states

Hirshfeld charges (e), as each element's mean
Rb +0.36, K +0.31, Ca +0.41, Au +0.32, F -0.25

Least density on the line between neighbours (e/Å³), as a mean, with their mean distance and the ELF there
Au–F: 0.74 at 2.01 Å, ELF 0.16
Ca–F: 0.25 at 2.32 Å, ELF 0.06
Au–Au: 0.16 at 3.16 Å, ELF 0.12
K–F: 0.12 at 2.65 Å, ELF 0.03
Rb–F: 0.11 at 2.82 Å, ELF 0.03
Rb–Rb: 0.03 at 3.61 Å, ELF 0.01
K–Ca: 0.03 at 3.36 Å, ELF 0.01
Rb–Ca: 0.03 at 3.53 Å, ELF 0.01

Range of the smooth density's electrostatic energy at the nuclei, among each element's sites (eV; not core levels: no exchange, correlation or one-centre terms)
Rb 0.48, K 0.04, Ca 0.70, Au 0.73, F 2.43

Wall time and hardware
Rough PBE steps, only to start the orbitals (for the charges), in VASP at 600 eV, 60 atoms of S5 (Pm), 6 k-points, 316 bands: 502 s on 16 CPU cores (AMD EPYC)
r²SCAN+rVV10, self-consistent (for the charges), in VASP at 600 eV, 60 atoms of S5 (Pm), 6 k-points, 316 bands: 1368 s on 16 CPU cores (AMD EPYC)
r²SCAN+rVV10, ELF of converged orbitals (for the charges), in VASP at 600 eV, 60 atoms of S5 (Pm), 6 k-points, 316 bands: 15 s on 16 CPU cores (AMD EPYC)
Rough PBE steps, only to start the orbitals (for the charges' error bars), in VASP at 500 eV, 60 atoms of S5 (Pm), 2 k-points, 314 bands: 132 s on 16 CPU cores (AMD EPYC)
r²SCAN, self-consistent (for the charges' error bars), in VASP at 500 eV, 60 atoms of S5 (Pm), 2 k-points, 314 bands: 192 s on 16 CPU cores (AMD EPYC)
HSE06, self-consistent from converged r²SCAN orbitals (for the charges' error bars), in VASP at 500 eV, 60 atoms of S5 (Pm), 2 k-points, 272 bands: 1722 s on 16 CPU cores (AMD EPYC)
Bader basins in critic2, 60 atoms of S5 (Pm), grid 54×180×324: 9.9 s with 16 CPU threads (AMD EPYC)
Hirshfeld charges in critic2, 60 atoms of S5 (Pm), grid 54×180×324: 28.7 s with 16 CPU threads (AMD EPYC)
